# A comparison of methods: NaCr3Cl8O

The nominal charges in NaCr3Cl8O are Na +1, Cr +3, Cl -1 and O -2.

VASP's OUTCAR for polymorph F1, relaxed in r2SCAN+D3(BJ)
  FREE ENERGIE OF THE ION-ELECTRON SYSTEM (eV)
  ---------------------------------------------------
  free  energy   TOTEN  =      -262.62204414 eV
  energy  without entropy=     -262.62204414  energy(sigma->0) =     -262.62204414
 Edisp (eV)   -2.74023
  in kB      -4.82146    -4.82770    -4.50787    -0.07336    -0.01370    -0.03027
  external pressure =       -4.72 kB  Pullay stress =        0.00 kB
 VOLUME and BASIS-vectors are now :
 -----------------------------------------------------------------------------
  energy-cutoff  :      600.00
  volume of cell :      539.04
      direct lattice vectors                 reciprocal lattice vectors
     5.996208790  0.001464739 -0.005054233     0.166775350  0.016743145  0.008773410
    -0.601265737  5.989232992 -0.000261277    -0.000012074  0.166966562  0.034063764
    -0.482187147 -3.062333809 15.010129904     0.000056157  0.000008544  0.066625222
  length of vectors
     5.996211099  6.019338202 15.326917255     0.167843150  0.170405906  0.066625247

VASP's OUTCAR for polymorph F1, relaxed in r2SCAN+D4
  FREE ENERGIE OF THE ION-ELECTRON SYSTEM (eV)
  ---------------------------------------------------
  free  energy   TOTEN  =      -262.16547861 eV
  energy  without entropy=     -262.16547861  energy(sigma->0) =     -262.16547861
  Edisp (eV):   -2.26484
  in kB      -4.86278    -4.95431    -4.59192    -0.06337     0.00483    -0.02442
  external pressure =       -4.80 kB  Pullay stress =        0.00 kB
 VOLUME and BASIS-vectors are now :
 -----------------------------------------------------------------------------
  energy-cutoff  :      600.00
  volume of cell :      543.22
      direct lattice vectors                 reciprocal lattice vectors
     6.025023885  0.002156108 -0.001941561     0.165971266  0.016696709  0.008674225
    -0.603471467  5.998851935 -0.000248994    -0.000048694  0.166695077  0.034009911
    -0.476999424 -3.066523291 15.029475043     0.000021440  0.000004919  0.066537607
  length of vectors
     6.025024584  6.029129490 15.346537512     0.167034378  0.170129142  0.066537611

VASP's OUTCAR for polymorph F2, relaxed in r2SCAN+D3(BJ)
  FREE ENERGIE OF THE ION-ELECTRON SYSTEM (eV)
  ---------------------------------------------------
  free  energy   TOTEN  =      -524.97185726 eV
  energy  without entropy=     -524.97185726  energy(sigma->0) =     -524.97185726
 Edisp (eV)   -5.50963
  in kB      -4.34269    -4.43330    -4.40841     0.00841    -0.01580    -0.00119
  external pressure =       -4.39 kB  Pullay stress =        0.00 kB
 VOLUME and BASIS-vectors are now :
 -----------------------------------------------------------------------------
  energy-cutoff  :      600.00
  volume of cell :     1074.50
      direct lattice vectors                 reciprocal lattice vectors
     8.594396843 -0.002049043 -0.004197684     0.116340653 -0.037649659 -0.010747375
     3.524925159 10.892606022 -0.001005689     0.000016259  0.091799070 -0.011521540
     1.526202624  1.440100256 11.476302299     0.000042555 -0.000005727  0.087131140
  length of vectors
     8.594398112 11.448753833 11.666563233     0.122752395  0.092519270  0.087131150

VASP's OUTCAR for polymorph F2, relaxed in r2SCAN+D4
  FREE ENERGIE OF THE ION-ELECTRON SYSTEM (eV)
  ---------------------------------------------------
  free  energy   TOTEN  =      -524.04778215 eV
  energy  without entropy=     -524.04778215  energy(sigma->0) =     -524.04778215
  Edisp (eV):   -4.54873
  in kB      -4.48572    -4.52060    -4.53262     0.00015    -0.02374     0.00738
  external pressure =       -4.51 kB  Pullay stress =        0.00 kB
 VOLUME and BASIS-vectors are now :
 -----------------------------------------------------------------------------
  energy-cutoff  :      600.00
  volume of cell :     1082.41
      direct lattice vectors                 reciprocal lattice vectors
     8.619350282  0.002219137 -0.018276354     0.116005337 -0.037646291 -0.010554886
     3.540579538 10.914079942 -0.014069389    -0.000047827  0.091625544 -0.011430293
     1.512566573  1.435796025 11.503051471     0.000184254  0.000052254  0.086902704
  length of vectors
     8.619369944 11.474015966 11.690575735     0.122416858  0.092335769  0.086902915

VASP's OUTCAR for polymorph F3-1, relaxed in r2SCAN+D3(BJ)
  FREE ENERGIE OF THE ION-ELECTRON SYSTEM (eV)
  ---------------------------------------------------
  free  energy   TOTEN  =      -262.49192591 eV
  energy  without entropy=     -262.49192591  energy(sigma->0) =     -262.49192591
 Edisp (eV)   -2.74186
  in kB      -4.28073    -4.15763    -4.32873     0.11566     0.05180     0.03430
  external pressure =       -4.26 kB  Pullay stress =        0.00 kB
 VOLUME and BASIS-vectors are now :
 -----------------------------------------------------------------------------
  energy-cutoff  :      600.00
  volume of cell :      539.31
      direct lattice vectors                 reciprocal lattice vectors
     5.856389332  0.003427072 -0.004579713     0.170794505 -0.066010276  0.002815479
     2.899386181  7.501582365 -0.006288500    -0.000093947  0.133324445 -0.020367765
     0.522652138  1.875962036 12.277365339     0.000063662  0.000043666  0.081441318
  length of vectors
     5.856392125  8.042401243 12.430852686     0.183128497  0.134871281  0.081441354

VASP's OUTCAR for polymorph F3-1, relaxed in r2SCAN+D4
  FREE ENERGIE OF THE ION-ELECTRON SYSTEM (eV)
  ---------------------------------------------------
  free  energy   TOTEN  =      -262.03307464 eV
  energy  without entropy=     -262.03307464  energy(sigma->0) =     -262.03307464
  Edisp (eV):   -2.26380
  in kB      -4.34255    -4.24378    -4.40015     0.11065     0.04774     0.02866
  external pressure =       -4.33 kB  Pullay stress =        0.00 kB
 VOLUME and BASIS-vectors are now :
 -----------------------------------------------------------------------------
  energy-cutoff  :      600.00
  volume of cell :      543.47
      direct lattice vectors                 reciprocal lattice vectors
     5.863160450  0.003606451 -0.003186356     0.170598403 -0.065841179  0.002621914
     2.902962675  7.520880649 -0.021796204    -0.000092642  0.132940948 -0.020000524
     0.526245331  1.854233623 12.322418076     0.000043950  0.000218124  0.081118204
  length of vectors
     5.863162425  8.061718992 12.472253353     0.182881793  0.134437067  0.081118509

VASP's OUTCAR for polymorph F3-1, relaxed in r2SCAN+rVV10
  FREE ENERGIE OF THE ION-ELECTRON SYSTEM (eV)
  ---------------------------------------------------
  free  energy   TOTEN  =      -253.19729722 eV
  energy  without entropy=     -253.19729722  energy(sigma->0) =     -253.19729722
  in kB      -4.54467    -4.55899    -4.67283    -0.06949    -0.04660    -0.09495
  external pressure =       -4.59 kB  Pullay stress =        0.00 kB
 VOLUME and BASIS-vectors are now :
 -----------------------------------------------------------------------------
  energy-cutoff  :      600.00
  volume of cell :      537.72
      direct lattice vectors                 reciprocal lattice vectors
     5.854009789  0.009179524 -0.001683432     0.170926957 -0.065798775  0.002422271
     2.882102396  7.487901459  0.027145056    -0.000215394  0.133703983 -0.019946907
     0.531597438  1.833054861 12.281213852     0.000023906 -0.000304544  0.081469597
  length of vectors
     5.854017228  8.023460559 12.428632251     0.183170333  0.135183877  0.081470169

VASP's OUTCAR for polymorph S34, relaxed in r2SCAN+D3(BJ)
  FREE ENERGIE OF THE ION-ELECTRON SYSTEM (eV)
  ---------------------------------------------------
  free  energy   TOTEN  =      -262.42048760 eV
  energy  without entropy=     -262.42048760  energy(sigma->0) =     -262.42048760
 Edisp (eV)   -2.71079
  in kB      -4.34795    -4.22938    -4.00183    -0.00275    -0.03465     0.00898
  external pressure =       -4.19 kB  Pullay stress =        0.00 kB
 VOLUME and BASIS-vectors are now :
 -----------------------------------------------------------------------------
  energy-cutoff  :      600.00
  volume of cell :      544.53
      direct lattice vectors                 reciprocal lattice vectors
     6.066765269  0.002779894 -0.002274340     0.164848402 -0.032956895  0.002173441
     1.199427110  5.998986176 -0.007215397    -0.000086118  0.166680796 -0.025986394
     0.269084701  2.332561866 14.960524911     0.000025019  0.000075379  0.066830372
  length of vectors
     6.066766332  6.117721193 15.143663924     0.168124586  0.168694362  0.066830419

VASP's OUTCAR for polymorph S34, relaxed in r2SCAN+D4
  FREE ENERGIE OF THE ION-ELECTRON SYSTEM (eV)
  ---------------------------------------------------
  free  energy   TOTEN  =      -261.97007472 eV
  energy  without entropy=     -261.97007472  energy(sigma->0) =     -261.97007472
  Edisp (eV):   -2.24472
  in kB      -4.48062    -4.38703    -4.16615     0.00550    -0.06339    -0.01257
  external pressure =       -4.34 kB  Pullay stress =        0.00 kB
 VOLUME and BASIS-vectors are now :
 -----------------------------------------------------------------------------
  energy-cutoff  :      600.00
  volume of cell :      547.99
      direct lattice vectors                 reciprocal lattice vectors
     6.079493418  0.005721735 -0.005470072     0.164520404 -0.032937053  0.002240969
     1.204845590  6.017463377 -0.010787794    -0.000179673  0.166172572 -0.025872734
     0.262918631  2.332365619 14.978237505     0.000059954  0.000107654  0.066745713
  length of vectors
     6.079498571  6.136907590 15.161024185     0.167799985  0.168174774  0.066745827

VASP's OUTCAR for polymorph S34, relaxed in r2SCAN+rVV10
  FREE ENERGIE OF THE ION-ELECTRON SYSTEM (eV)
  ---------------------------------------------------
  free  energy   TOTEN  =      -253.12364685 eV
  energy  without entropy=     -253.12364685  energy(sigma->0) =     -253.12364685
  in kB      -4.28621    -4.45513    -3.80341     0.06261     0.01554    -0.08452
  external pressure =       -4.18 kB  Pullay stress =        0.00 kB
 VOLUME and BASIS-vectors are now :
 -----------------------------------------------------------------------------
  energy-cutoff  :      600.00
  volume of cell :      543.43
      direct lattice vectors                 reciprocal lattice vectors
     6.064079468  0.007493487  0.001189910     0.164945484 -0.032706512  0.002152021
     1.188742057  5.995450615  0.005875472    -0.000201080  0.166858521 -0.026039176
     0.267677196  2.333831605 14.953079672    -0.000013047 -0.000062961  0.066885916
  length of vectors
     6.064084215  6.112165760 15.136479535     0.168170627  0.168878197  0.066885947

VASP's OUTCAR for polymorph F3-3, relaxed in r2SCAN+D3(BJ)
  FREE ENERGIE OF THE ION-ELECTRON SYSTEM (eV)
  ---------------------------------------------------
  free  energy   TOTEN  =      -262.49995714 eV
  energy  without entropy=     -262.49995714  energy(sigma->0) =     -262.49995714
 Edisp (eV)   -2.76390
  in kB      -4.41102    -4.49841    -4.40982    -0.04457     0.01236    -0.01855
  external pressure =       -4.44 kB  Pullay stress =        0.00 kB
 VOLUME and BASIS-vectors are now :
 -----------------------------------------------------------------------------
  energy-cutoff  :      600.00
  volume of cell :      535.25
      direct lattice vectors                 reciprocal lattice vectors
     5.931904875 -0.002618986  0.001843825     0.168552519 -0.055412608  0.009418514
     2.580303144  7.847954507 -0.004350126     0.000063983  0.127386897 -0.024903761
     0.096445656  2.247096188 11.494519956    -0.000027013  0.000057099  0.086987043
  length of vectors
     5.931905740  8.261257361 11.712503237     0.177677284  0.129798393  0.086987066

VASP's OUTCAR for polymorph F3-3, relaxed in r2SCAN+D4
  FREE ENERGIE OF THE ION-ELECTRON SYSTEM (eV)
  ---------------------------------------------------
  free  energy   TOTEN  =      -262.03812044 eV
  energy  without entropy=     -262.03812044  energy(sigma->0) =     -262.03812044
  Edisp (eV):   -2.28301
  in kB      -4.38929    -4.64707    -4.55370     0.01241    -0.05390    -0.08199
  external pressure =       -4.53 kB  Pullay stress =        0.00 kB
 VOLUME and BASIS-vectors are now :
 -----------------------------------------------------------------------------
  energy-cutoff  :      600.00
  volume of cell :      539.36
      direct lattice vectors                 reciprocal lattice vectors
     5.938395036 -0.001379142  0.000400142     0.168382212 -0.055230818  0.009335361
     2.584769233  7.877017289 -0.018751928     0.000031126  0.126882808 -0.024609281
     0.094222484  2.235127664 11.524197372    -0.000005796  0.000208379  0.086733571
  length of vectors
     5.938395209  8.290282564 11.739327009     0.177454675  0.129247301  0.086733822

VASP's OUTCAR for polymorph F3-3, relaxed in r2SCAN+rVV10
  FREE ENERGIE OF THE ION-ELECTRON SYSTEM (eV)
  ---------------------------------------------------
  free  energy   TOTEN  =      -253.20867261 eV
  energy  without entropy=     -253.20867261  energy(sigma->0) =     -253.20867261
  in kB      -4.40432    -4.52409    -4.41264    -0.05316     0.00662     0.04101
  external pressure =       -4.45 kB  Pullay stress =        0.00 kB
 VOLUME and BASIS-vectors are now :
 -----------------------------------------------------------------------------
  energy-cutoff  :      600.00
  volume of cell :      533.60
      direct lattice vectors                 reciprocal lattice vectors
     5.928250373 -0.011531800  0.005485468     0.168566216 -0.055924492  0.009544494
     2.597402645  7.832525802  0.020503127     0.000271175  0.127647513 -0.024717738
     0.087508350  2.224668073 11.489606149    -0.000080962 -0.000201086  0.087074737
  length of vectors
     5.928264127  8.251992567 11.703326673     0.177857290  0.130018951  0.087075007

VASP's OUTCAR for polymorph F3, relaxed in r2SCAN+D3(BJ)
  FREE ENERGIE OF THE ION-ELECTRON SYSTEM (eV)
  ---------------------------------------------------
  free  energy   TOTEN  =      -262.48295479 eV
  energy  without entropy=     -262.48295479  energy(sigma->0) =     -262.48295479
 Edisp (eV)   -2.72941
  in kB      -2.58978    -2.88290    -2.37539    -0.06105     0.03846     0.02772
  external pressure =       -2.62 kB  Pullay stress =        0.00 kB
 VOLUME and BASIS-vectors are now :
 -----------------------------------------------------------------------------
  energy-cutoff  :      600.00
  volume of cell :      540.37
      direct lattice vectors                 reciprocal lattice vectors
     6.000977229  0.019929011 -0.013408224     0.166679982 -0.027212454 -0.022339925
     1.120308350  6.862273507 -0.000283285    -0.000496631  0.145805148 -0.005557723
     1.841872578  0.506576608 13.125294347     0.000170262 -0.000024652  0.076165826
  length of vectors
     6.001025300  6.953120779 13.263576672     0.170357878  0.145911878  0.076166020

VASP's OUTCAR for polymorph F3, relaxed in r2SCAN+D4
  FREE ENERGIE OF THE ION-ELECTRON SYSTEM (eV)
  ---------------------------------------------------
  free  energy   TOTEN  =      -262.03667719 eV
  energy  without entropy=     -262.03667719  energy(sigma->0) =     -262.03667719
  Edisp (eV):   -2.24702
  in kB      -4.79105    -4.77603    -4.51293     0.03238     0.00029    -0.05831
  external pressure =       -4.69 kB  Pullay stress =        0.00 kB
 VOLUME and BASIS-vectors are now :
 -----------------------------------------------------------------------------
  energy-cutoff  :      600.00
  volume of cell :      547.24
      direct lattice vectors                 reciprocal lattice vectors
     6.016721265  0.010901515 -0.006163543     0.166229021 -0.026836190 -0.022530720
     1.112850744  6.906311170 -0.015578330    -0.000267722  0.144826533 -0.005188851
     1.861878092  0.475317568 13.170571271     0.000077475  0.000158744  0.075910169
  length of vectors
     6.016734298  6.995413744 13.310013690     0.169882024  0.144919703  0.075910375

VASP's OUTCAR for polymorph S22, relaxed in r2SCAN+D3(BJ)
  FREE ENERGIE OF THE ION-ELECTRON SYSTEM (eV)
  ---------------------------------------------------
  free  energy   TOTEN  =      -262.46698579 eV
  energy  without entropy=     -262.46698579  energy(sigma->0) =     -262.46698579
 Edisp (eV)   -2.74782
  in kB      -4.99810    -4.88441    -4.62355    -0.04141    -0.04889     0.01996
  external pressure =       -4.84 kB  Pullay stress =        0.00 kB
 VOLUME and BASIS-vectors are now :
 -----------------------------------------------------------------------------
  energy-cutoff  :      600.00
  volume of cell :      538.03
      direct lattice vectors                 reciprocal lattice vectors
     5.860306592 -0.006265337 -0.000823556     0.170655119  0.011053245  0.026796855
    -0.384518999  5.944356880 -0.003145764     0.000181463  0.168244506  0.011320417
    -2.358344745 -1.036796933 15.446722392     0.000009136  0.000034853  0.064742387
  length of vectors
     5.860309999  5.956781301 15.660075686     0.173099438  0.168625024  0.064742397

VASP's OUTCAR for polymorph S22, relaxed in r2SCAN+D4
  FREE ENERGIE OF THE ION-ELECTRON SYSTEM (eV)
  ---------------------------------------------------
  free  energy   TOTEN  =      -262.00710449 eV
  energy  without entropy=     -262.00710449  energy(sigma->0) =     -262.00710449
  Edisp (eV):   -2.26894
  in kB      -5.05392    -4.90465    -4.66298    -0.04181    -0.06636     0.01337
  external pressure =       -4.87 kB  Pullay stress =        0.00 kB
 VOLUME and BASIS-vectors are now :
 -----------------------------------------------------------------------------
  energy-cutoff  :      600.00
  volume of cell :      542.21
      direct lattice vectors                 reciprocal lattice vectors
     5.866901416 -0.009956650 -0.000583656     0.170469246  0.011112354  0.026761066
    -0.388677167  5.976512871 -0.005815384     0.000285142  0.167351269  0.011380519
    -2.359717789 -1.047766048 15.466591108     0.000006540  0.000063343  0.064660777
  length of vectors
     5.866909894  5.989140995 15.680609753     0.172914438  0.167738024  0.064660809

VASP's OUTCAR for polymorph S22, relaxed in r2SCAN+rVV10
  FREE ENERGIE OF THE ION-ELECTRON SYSTEM (eV)
  ---------------------------------------------------
  free  energy   TOTEN  =      -253.17667787 eV
  energy  without entropy=     -253.17667787  energy(sigma->0) =     -253.17667787
  in kB      -4.49381    -4.39239    -4.16000    -0.00714     0.05062    -0.08157
  external pressure =       -4.35 kB  Pullay stress =        0.00 kB
 VOLUME and BASIS-vectors are now :
 -----------------------------------------------------------------------------
  energy-cutoff  :      600.00
  volume of cell :      535.36
      direct lattice vectors                 reciprocal lattice vectors
     5.856598637 -0.021829260  0.006332281     0.170756889  0.010316334  0.026946692
    -0.355858464  5.923476940 -0.012739255     0.000617697  0.168880287  0.010885497
    -2.376180914 -0.986203482 15.435039860    -0.000069544  0.000135152  0.064785582
  length of vectors
     5.856642742  5.934170253 15.647980334     0.173177557  0.169231873  0.064785760

VASP's OUTCAR for polymorph S29, relaxed in r2SCAN+D3(BJ)
  FREE ENERGIE OF THE ION-ELECTRON SYSTEM (eV)
  ---------------------------------------------------
  free  energy   TOTEN  =      -262.44131457 eV
  energy  without entropy=     -262.44131457  energy(sigma->0) =     -262.44131457
 Edisp (eV)   -2.73529
  in kB      -4.57547    -4.37776    -4.35130    -0.00565    -0.00199    -0.02396
  external pressure =       -4.43 kB  Pullay stress =        0.00 kB
 VOLUME and BASIS-vectors are now :
 -----------------------------------------------------------------------------
  energy-cutoff  :      600.00
  volume of cell :      539.68
      direct lattice vectors                 reciprocal lattice vectors
     5.856463001  0.001101120 -0.000418590     0.170751364  0.010314077  0.024855781
    -0.390748278  6.474499934 -0.002320954    -0.000028617  0.154452475  0.005913245
    -2.038921927 -0.545291929 14.233021960     0.000005017  0.000025490  0.070260844
  length of vectors
     5.856463120  6.486280829 14.388657340     0.172858955  0.154565632  0.070260848

VASP's OUTCAR for polymorph S29, relaxed in r2SCAN+D4
  FREE ENERGIE OF THE ION-ELECTRON SYSTEM (eV)
  ---------------------------------------------------
  free  energy   TOTEN  =      -261.98529857 eV
  energy  without entropy=     -261.98529857  energy(sigma->0) =     -261.98529857
  Edisp (eV):   -2.25895
  in kB      -4.69570    -4.52599    -4.46019    -0.01326    -0.02699    -0.02414
  external pressure =       -4.56 kB  Pullay stress =        0.00 kB
 VOLUME and BASIS-vectors are now :
 -----------------------------------------------------------------------------
  energy-cutoff  :      600.00
  volume of cell :      544.09
      direct lattice vectors                 reciprocal lattice vectors
     5.863158628 -0.001373867  0.001511926     0.170552586  0.010396320  0.024747322
    -0.393933738  6.500744052 -0.016058138     0.000034446  0.153845991  0.006217379
    -2.036335252 -0.576484665 14.276112888    -0.000018024  0.000171949  0.070051451
  length of vectors
     5.863158983  6.512688760 14.432130647     0.172651956  0.153971575  0.070051664

VASP's OUTCAR for Cr2O3, relaxed in r2SCAN+D3(BJ)
  FREE ENERGIE OF THE ION-ELECTRON SYSTEM (eV)
  ---------------------------------------------------
  free  energy   TOTEN  =      -128.5940224177 eV
  energy  without entropy=     -128.5940224177  energy(sigma->0) =     -128.59402242
 Edisp (eV)   -1.01054
  in kB     -17.76911   -17.76911   -17.92433     0.00000     0.00000    -0.00000
  external pressure =      -17.82 kB  Pullay stress =        0.00 kB
 VOLUME and BASIS-vectors are now :
 -----------------------------------------------------------------------------
  energy-cutoff  :      600.00
  volume of cell :       96.87
      direct lattice vectors                 reciprocal lattice vectors
    -4.987513456  0.000000000 -0.000000000    -0.200500712 -0.115759140  0.148261726
     2.493756728 -4.319313355  0.000000000    -0.000000000 -0.231518280  0.074130863
     2.493756728  1.439771118  4.496552716    -0.000000000  0.000000000  0.222392589
  length of vectors
     4.987513456  4.987513456  5.339545844     0.274922268  0.243096892  0.222392589

VASP's OUTCAR for Cr2O3, relaxed in r2SCAN+D4
  FREE ENERGIE OF THE ION-ELECTRON SYSTEM (eV)
  ---------------------------------------------------
  free  energy   TOTEN  =      -128.8583964385 eV
  energy  without entropy=     -128.8583964385  energy(sigma->0) =     -128.85839644
  Edisp (eV):   -1.27618
  in kB     -17.80611   -17.80611   -17.85371     0.00000     0.00000    -0.00000
  external pressure =      -17.82 kB  Pullay stress =        0.00 kB
 VOLUME and BASIS-vectors are now :
 -----------------------------------------------------------------------------
  energy-cutoff  :      600.00
  volume of cell :       96.75
      direct lattice vectors                 reciprocal lattice vectors
    -4.985754174  0.000000000 -0.000000000    -0.200571461 -0.115799987  0.148344389
     2.492877087 -4.317789771  0.000000000    -0.000000000 -0.231599974  0.074172194
     2.492877087  1.439263257  4.494047073    -0.000000000  0.000000000  0.222516583
  length of vectors
     4.985754174  4.985754174  5.336888043     0.275035645  0.243187299  0.222516583

VASP's OUTCAR for CrCl3, relaxed in r2SCAN+D3(BJ)
  FREE ENERGIE OF THE ION-ELECTRON SYSTEM (eV)
  ---------------------------------------------------
  free  energy   TOTEN  =       -83.0220651781 eV
  energy  without entropy=      -83.0220651781  energy(sigma->0) =      -83.02206518
 Edisp (eV)   -0.97182
  in kB      -4.10352    -4.10352    -4.10613    -0.00000    -0.00000    -0.00000
  external pressure =       -4.10 kB  Pullay stress =        0.00 kB
 VOLUME and BASIS-vectors are now :
 -----------------------------------------------------------------------------
  energy-cutoff  :      600.00
  volume of cell :      176.79
      direct lattice vectors                 reciprocal lattice vectors
     2.979996583  5.161505488  0.000000000     0.167785427  0.096870962  0.058002178
    -2.979996583  5.161505488  0.000000000    -0.167785427  0.096870962  0.058002178
     0.000000000 -3.441003659  5.746910621    -0.000000000 -0.000000000  0.174006534
  length of vectors
     5.959993166  5.959993166  6.698319779     0.202237943  0.202237943  0.174006534

VASP's OUTCAR for CrCl3, relaxed in r2SCAN+D4
  FREE ENERGIE OF THE ION-ELECTRON SYSTEM (eV)
  ---------------------------------------------------
  free  energy   TOTEN  =       -82.8396949770 eV
  energy  without entropy=      -82.8396949770  energy(sigma->0) =      -82.83969498
  Edisp (eV):   -0.77731
  in kB      -4.20796    -4.20796    -4.36283    -0.00000    -0.00000    -0.00000
  external pressure =       -4.26 kB  Pullay stress =        0.00 kB
 VOLUME and BASIS-vectors are now :
 -----------------------------------------------------------------------------
  energy-cutoff  :      600.00
  volume of cell :      179.12
      direct lattice vectors                 reciprocal lattice vectors
     2.985884343  5.171703387  0.000000000     0.167454577  0.096679945  0.057474993
    -2.985884343  5.171703387  0.000000000    -0.167454577  0.096679945  0.057474993
     0.000000000 -3.447802258  5.799623684    -0.000000000 -0.000000000  0.172424980
  length of vectors
     5.971768686  5.971768686  6.747071608     0.201721149  0.201721149  0.172424980

VASP's OUTCAR for NaCl, relaxed in r2SCAN+D3(BJ)
  FREE ENERGIE OF THE ION-ELECTRON SYSTEM (eV)
  ---------------------------------------------------
  free  energy   TOTEN  =       -14.00956331 eV
  energy  without entropy=      -14.00956331  energy(sigma->0) =      -14.00956331
 Edisp (eV)   -0.21570
  in kB       0.08226     0.08226     0.08226    -0.00000     0.00000     0.00000
  external pressure =        0.08 kB  Pullay stress =        0.00 kB
 VOLUME and BASIS-vectors are now :
 -----------------------------------------------------------------------------
  energy-cutoff  :      600.00
  volume of cell :       42.53
      direct lattice vectors                 reciprocal lattice vectors
     0.000000000  2.770423944  2.770423944    -0.180477793  0.180477793  0.180477793
     2.770423944  0.000000000  2.770423944     0.180477793 -0.180477793  0.180477793
     2.770423944  2.770423944  0.000000000     0.180477793  0.180477793 -0.180477793
  length of vectors
     3.917971115  3.917971115  3.917971115     0.312596708  0.312596708  0.312596708

VASP's OUTCAR for NaCl, relaxed in r2SCAN+D4
  FREE ENERGIE OF THE ION-ELECTRON SYSTEM (eV)
  ---------------------------------------------------
  free  energy   TOTEN  =       -13.87803198 eV
  energy  without entropy=      -13.87803198  energy(sigma->0) =      -13.87803198
  Edisp (eV):   -0.08149
  in kB      -0.00088    -0.00088    -0.00088     0.00000    -0.00000    -0.00000
  external pressure =       -0.00 kB  Pullay stress =        0.00 kB
 VOLUME and BASIS-vectors are now :
 -----------------------------------------------------------------------------
  energy-cutoff  :      600.00
  volume of cell :       43.30
      direct lattice vectors                 reciprocal lattice vectors
    -0.000000000  2.787207749  2.787207749    -0.179391005  0.179391005  0.179391005
     2.787207749  0.000000000  2.787207749     0.179391005 -0.179391005  0.179391005
     2.787207749  2.787207749  0.000000000     0.179391005  0.179391005 -0.179391005
  length of vectors
     3.941707000  3.941707000  3.941707000     0.310714336  0.310714336  0.310714336

VASP's OUTCAR for Na3CrCl6, relaxed in r2SCAN+D3(BJ)
  FREE ENERGIE OF THE ION-ELECTRON SYSTEM (eV)
  ---------------------------------------------------
  free  energy   TOTEN  =      -166.71887292 eV
  energy  without entropy=     -166.71887292  energy(sigma->0) =     -166.71887292
 Edisp (eV)   -1.94237
  in kB      -1.01175    -1.01175    -1.04324     0.00000    -0.00000     0.00000
  external pressure =       -1.02 kB  Pullay stress =        0.00 kB
 VOLUME and BASIS-vectors are now :
 -----------------------------------------------------------------------------
  energy-cutoff  :      600.00
  volume of cell :      464.37
      direct lattice vectors                 reciprocal lattice vectors
     6.710838317 -0.000000000  0.000000000     0.149012680  0.086032511 -0.000000000
    -3.355419159  5.811756463  0.000000000     0.000000000  0.172065021 -0.000000000
     0.000000000  0.000000000 11.906439131    -0.000000000 -0.000000000  0.083988167
  length of vectors
     6.710838317  6.710838317 11.906439131     0.172065021  0.172065021  0.083988167

VASP's OUTCAR for Na3CrCl6, relaxed in r2SCAN+D4
  FREE ENERGIE OF THE ION-ELECTRON SYSTEM (eV)
  ---------------------------------------------------
  free  energy   TOTEN  =      -165.93050959 eV
  energy  without entropy=     -165.93050959  energy(sigma->0) =     -165.93050959
  Edisp (eV):   -1.13232
  in kB      -1.50463    -1.50463    -1.44772     0.00000    -0.00000    -0.00000
  external pressure =       -1.49 kB  Pullay stress =        0.00 kB
 VOLUME and BASIS-vectors are now :
 -----------------------------------------------------------------------------
  energy-cutoff  :      600.00
  volume of cell :      470.68
      direct lattice vectors                 reciprocal lattice vectors
     6.742208483 -0.000000000  0.000000000     0.148319353  0.085632218  0.000000000
    -3.371104241  5.838923824  0.000000000     0.000000000  0.171264437  0.000000000
     0.000000000  0.000000000 11.956126300     0.000000000  0.000000000  0.083639130
  length of vectors
     6.742208483  6.742208483 11.956126300     0.171264437  0.171264437  0.083639130

VASP's OUTCAR for Na3CrCl6, relaxed in r2SCAN+rVV10
  FREE ENERGIE OF THE ION-ELECTRON SYSTEM (eV)
  ---------------------------------------------------
  free  energy   TOTEN  =      -159.7069685520 eV
  energy  without entropy=     -159.7069685520  energy(sigma->0) =     -159.70696855
  in kB       -1.6745272     -1.6745272     -1.5900143      0.0000000      0.0000000      0.0000000
  external PRESSURE =      -1.6463562 kB  Pullay stress =       0.0000000 kB
 VOLUME and BASIS-vectors are now :
 -----------------------------------------------------------------------------
  energy-cutoff  :      600.00
  volume of cell :      465.63
      direct lattice vectors                 reciprocal lattice vectors
     6.720086785 -0.000000000  0.000000000     0.148807602  0.085914109  0.000000000
    -3.360043392  5.819765871  0.000000000     0.000000000  0.171828218  0.000000000
     0.000000000  0.000000000 11.905733318     0.000000000  0.000000000  0.083993146
  length of vectors
     6.720086785  6.720086785 11.905733318     0.171828218  0.171828218  0.083993146
